# Thermal expansion and heat capacity: HgXe2F6, polymorph S7

The nominal charges in HgXe2F6 are Hg +2, Xe +2 and F -1.

Thermal expansion and heat capacity of polymorph S7, from harmonic phonons in the learned potential
| At 300 K | Value | Error bar | The bar covers |
| --- | --- | --- | --- |
| Volume expansion, first order (10⁻⁶/K) | 169.9 | ±1.9 | supercell, mesh and strain |
| Grüneisen parameter, αBV/Cv | 1.42 | ±0.02 | supercell, mesh and strain |
| Cp (J/(K mol of atoms)) | 23.89 | ±0.06 | supercell, mesh and strain; the expansion's bar |
| Vibrational entropy (J/(K mol of atoms)) | 35.56 | ±0.03 | supercell, mesh and strain |
| Static bulk modulus (GPa) | 16.7 | ±0.1 | supercell, mesh and strain |
| Cp (J/(g K)) | 0.373 | ±0.001 | supercell, mesh and strain; the expansion's bar |
| Debye temperature of the hot limit, from the mean square frequency (K) | 495 | not calculated | nothing |

Linear expansion of S7 at 300 K, to first order (10⁻⁶/K)
| Run | Along a | Along b | Along c | Least principal value | Middle | Greatest |
| --- | --- | --- | --- | --- | --- | --- |
| Main | 99.2 | 67.4 | 3.6 | 2.9 | 67.7 | 99.3 |
| Repeated with other settings | 106.3 | 61.8 | 4.0 | 3.4 | 62.1 | 106.3 |

Against temperature
| T (K) | Volume expansion, first order (10⁻⁶/K) | Volume expansion, quasi-harmonic over volume (10⁻⁶/K) | Cp, first order (J/(g K)) | Bulk modulus, quasi-harmonic over volume (GPa) |
| --- | --- | --- | --- | --- |
| 100 | 150.8 | none | 0.238 | none |
| 200 | 167.4 | none | 0.328 | none |
| 300 | 169.9 | none | 0.373 | none |

Sources of the error bar on the first-order volume expansion of S7, added in quadrature
| Source | Arithmetic | Change (10⁻⁶/K) |
| --- | --- | --- |
| supercell, mesh and strain | 171.87 − 169.93 | 1.94 |

Limits and warnings
No bar covers anharmonicity beyond the quasi-harmonic level or the functional's error.
For S7 the route over volume gave too little to compare with, so the expansion's bar lacks the two theories' difference, which may be its largest part.
With the force constants interpolated between the supercell's own wave vectors, S7 has imaginary modes down to 0.33i THz, which are left out of any sum that meets them. At q = (1/2, 1/2, 0) in the conventional cell's reciprocal axes, interpolation gives 0.33i THz, and a supercell that holds that wave vector gives 0.14i THz. So the potential has a weak instability there, and values that hang on the lowest modes are unsure.
In S7 58% of the rms force at 600 K isn't harmonic, so its values at that temperature and above are rough.
For Hg in S7 42% of the rms force isn't harmonic at 300 K, so that element's motion is rough from there.
No separate long-range electric term is added to the phonons, so the splitting of longitudinal from transverse optical modes is missing at Γ and rough near it.
Values above room temperature assume that the phase survives.

Wall time and hardware
The relaxation and the phonons at rest, under strain and at each volume, with their tests, in the learned potential, for S7 (54 atoms in the cell): 291 s on one H100 and 20 CPU cores, both shared with up to five other calculations.
